# Phonons of F1-1 in DFT: Be6Si2SeCl24

Calculated with VASP (r²SCAN+rVV10) and phonopy.

## The displacements

| Run | Atom | Displacement (Å) | Energy above the undisplaced cell (meV) | Restoring force over displacement (eV/Å²) | Electronic steps |
| --- | --- | --- | --- | --- | --- |
| 1 | Be 1 | −0.0200 0.0000 0.0000 | 1.86 | 9.749 | 12 |
| 2 | Be 1 | 0.0055 −0.0050 −0.0186 | 1.36 | 6.158 | 12 |
| 3 | Be 1 | 0.0063 −0.0190 0.0000 | 1.78 | 8.974 | 12 |
| 4 | Be 3 | −0.0200 0.0000 0.0000 | 1.80 | 9.202 | 12 |
| 5 | Be 3 | 0.0055 −0.0050 −0.0186 | 1.57 | 7.355 | 12 |
| 6 | Be 3 | 0.0063 −0.0190 0.0000 | 1.87 | 8.852 | 12 |
| 7 | Be 5 | −0.0200 0.0000 0.0000 | 1.49 | 8.245 | 12 |
| 8 | Be 5 | 0.0055 −0.0050 −0.0186 | 1.78 | 8.789 | 12 |
| 9 | Be 5 | 0.0063 −0.0190 0.0000 | 1.99 | 9.840 | 12 |
| 10 | Be 7 | −0.0200 0.0000 0.0000 | 1.51 | 7.534 | 12 |
| 11 | Be 7 | 0.0055 −0.0050 −0.0186 | 1.71 | 8.565 | 12 |
| 12 | Be 7 | 0.0063 −0.0190 0.0000 | 1.64 | 8.183 | 12 |
| 13 | Be 9 | −0.0200 0.0000 0.0000 | 1.53 | 7.555 | 12 |
| 14 | Be 9 | 0.0055 −0.0050 −0.0186 | 1.88 | 8.404 | 12 |
| 15 | Be 9 | 0.0063 −0.0190 0.0000 | 2.75 | 14.214 | 12 |
| 16 | Be 11 | −0.0200 0.0000 0.0000 | 1.43 | 8.189 | 12 |
| 17 | Be 11 | 0.0055 −0.0050 −0.0186 | 1.87 | 9.053 | 12 |
| 18 | Be 11 | 0.0063 −0.0190 0.0000 | 1.85 | 8.201 | 12 |
| 19 | Si 13 | −0.0200 0.0000 0.0000 | 4.98 | 25.016 | 12 |
| 20 | Si 13 | 0.0055 −0.0050 −0.0186 | 5.32 | 26.927 | 12 |
| 21 | Si 13 | 0.0063 −0.0190 0.0000 | 5.01 | 24.441 | 12 |
| 22 | Si 15 | −0.0200 0.0000 0.0000 | 5.19 | 25.610 | 12 |
| 23 | Si 15 | 0.0055 −0.0050 −0.0186 | 5.22 | 25.344 | 12 |
| 24 | Si 15 | 0.0063 −0.0190 0.0000 | 5.01 | 25.053 | 12 |
| 25 | Cl 17 | −0.0200 0.0000 0.0000 | 1.91 | 8.679 | 12 |
| 26 | Cl 17 | 0.0055 −0.0050 −0.0186 | 0.81 | 3.828 | 12 |
| 27 | Cl 17 | 0.0063 −0.0190 0.0000 | 1.59 | 7.758 | 12 |
| 28 | Cl 19 | −0.0200 0.0000 0.0000 | 0.42 | 3.474 | 12 |
| 29 | Cl 19 | 0.0055 −0.0050 −0.0186 | 1.96 | 8.721 | 12 |
| 30 | Cl 19 | 0.0063 −0.0190 0.0000 | 2.12 | 9.141 | 12 |
| 31 | Cl 21 | −0.0200 0.0000 0.0000 | 1.35 | 6.349 | 12 |
| 32 | Cl 21 | 0.0055 −0.0050 −0.0186 | 0.96 | 5.521 | 12 |
| 33 | Cl 21 | 0.0063 −0.0190 0.0000 | 1.30 | 5.894 | 12 |
| 34 | Cl 23 | −0.0200 0.0000 0.0000 | 1.81 | 8.257 | 12 |
| 35 | Cl 23 | 0.0055 −0.0050 −0.0186 | 0.76 | 3.526 | 12 |
| 36 | Cl 23 | 0.0063 −0.0190 0.0000 | 0.79 | 4.595 | 12 |
| 37 | Cl 25 | −0.0200 0.0000 0.0000 | 1.31 | 5.798 | 12 |
| 38 | Cl 25 | 0.0055 −0.0050 −0.0186 | 1.08 | 6.044 | 12 |
| 39 | Cl 25 | 0.0063 −0.0190 0.0000 | 3.57 | 20.035 | 12 |
| 40 | Cl 27 | −0.0200 0.0000 0.0000 | 0.77 | 3.671 | 12 |
| 41 | Cl 27 | 0.0055 −0.0050 −0.0186 | 1.74 | 8.878 | 12 |
| 42 | Cl 27 | 0.0063 −0.0190 0.0000 | 0.49 | 2.412 | 12 |
| 43 | Cl 29 | −0.0200 0.0000 0.0000 | 3.63 | 19.384 | 12 |
| 44 | Cl 29 | 0.0055 −0.0050 −0.0186 | 0.41 | 2.351 | 12 |
| 45 | Cl 29 | 0.0063 −0.0190 0.0000 | 0.69 | 3.409 | 12 |
| 46 | Cl 31 | −0.0200 0.0000 0.0000 | 0.80 | 3.880 | 12 |
| 47 | Cl 31 | 0.0055 −0.0050 −0.0186 | 1.26 | 8.462 | 12 |
| 48 | Cl 31 | 0.0063 −0.0190 0.0000 | 1.56 | 8.593 | 12 |
| 49 | Cl 33 | −0.0200 0.0000 0.0000 | 2.38 | 9.473 | 12 |
| 50 | Cl 33 | 0.0055 −0.0050 −0.0186 | 0.65 | 3.509 | 12 |
| 51 | Cl 33 | 0.0063 −0.0190 0.0000 | 0.97 | 4.341 | 12 |
| 52 | Cl 35 | −0.0200 0.0000 0.0000 | 0.72 | 4.452 | 12 |
| 53 | Cl 35 | 0.0055 −0.0050 −0.0186 | 1.06 | 4.957 | 12 |
| 54 | Cl 35 | 0.0063 −0.0190 0.0000 | 2.64 | 12.192 | 12 |
| 55 | Cl 37 | −0.0200 0.0000 0.0000 | 0.83 | 4.502 | 12 |
| 56 | Cl 37 | 0.0055 −0.0050 −0.0186 | 0.57 | 3.177 | 12 |
| 57 | Cl 37 | 0.0063 −0.0190 0.0000 | 1.83 | 8.550 | 12 |
| 58 | Cl 39 | −0.0200 0.0000 0.0000 | 1.98 | 10.573 | 12 |
| 59 | Cl 39 | 0.0055 −0.0050 −0.0186 | 0.76 | 3.410 | 12 |
| 60 | Cl 39 | 0.0063 −0.0190 0.0000 | 0.74 | 4.406 | 12 |
| 61 | Cl 41 | −0.0200 0.0000 0.0000 | 2.24 | 9.633 | 12 |
| 62 | Cl 41 | 0.0055 −0.0050 −0.0186 | 1.32 | 8.033 | 12 |
| 63 | Cl 41 | 0.0063 −0.0190 0.0000 | 0.52 | 3.644 | 12 |
| 64 | Cl 43 | −0.0200 0.0000 0.0000 | 0.18 | 2.194 | 12 |
| 65 | Cl 43 | 0.0055 −0.0050 −0.0186 | 3.71 | 16.366 | 12 |
| 66 | Cl 43 | 0.0063 −0.0190 0.0000 | 0.93 | 3.145 | 12 |
| 67 | Cl 45 | −0.0200 0.0000 0.0000 | 0.62 | 4.603 | 12 |
| 68 | Cl 45 | 0.0055 −0.0050 −0.0186 | 0.66 | 3.226 | 12 |
| 69 | Cl 45 | 0.0063 −0.0190 0.0000 | 1.39 | 7.407 | 12 |
| 70 | Cl 47 | −0.0200 0.0000 0.0000 | 0.99 | 3.449 | 12 |
| 71 | Cl 47 | 0.0055 −0.0050 −0.0186 | 1.80 | 10.920 | 12 |
| 72 | Cl 47 | 0.0063 −0.0190 0.0000 | 1.91 | 8.709 | 12 |
| 73 | Cl 49 | −0.0200 0.0000 0.0000 | 1.98 | 8.311 | 12 |
| 74 | Cl 49 | 0.0055 −0.0050 −0.0186 | 0.64 | 3.732 | 12 |
| 75 | Cl 49 | 0.0063 −0.0190 0.0000 | 0.92 | 4.800 | 12 |
| 76 | Cl 51 | −0.0200 0.0000 0.0000 | 0.56 | 3.352 | 12 |
| 77 | Cl 51 | 0.0055 −0.0050 −0.0186 | 2.18 | 9.892 | 12 |
| 78 | Cl 51 | 0.0063 −0.0190 0.0000 | 2.00 | 8.615 | 12 |
| 79 | Cl 53 | −0.0200 0.0000 0.0000 | 1.28 | 5.872 | 12 |
| 80 | Cl 53 | 0.0055 −0.0050 −0.0186 | 0.99 | 5.929 | 12 |
| 81 | Cl 53 | 0.0063 −0.0190 0.0000 | 1.51 | 6.868 | 12 |
| 82 | Cl 55 | −0.0200 0.0000 0.0000 | 1.95 | 10.522 | 12 |
| 83 | Cl 55 | 0.0055 −0.0050 −0.0186 | 0.46 | 2.619 | 12 |
| 84 | Cl 55 | 0.0063 −0.0190 0.0000 | 0.74 | 4.252 | 12 |
| 85 | Cl 57 | −0.0200 0.0000 0.0000 | 1.38 | 5.931 | 12 |
| 86 | Cl 57 | 0.0055 −0.0050 −0.0186 | 1.04 | 5.932 | 12 |
| 87 | Cl 57 | 0.0063 −0.0190 0.0000 | 3.60 | 20.122 | 12 |
| 88 | Cl 59 | −0.0200 0.0000 0.0000 | 0.40 | 2.243 | 12 |
| 89 | Cl 59 | 0.0055 −0.0050 −0.0186 | 3.88 | 17.950 | 12 |
| 90 | Cl 59 | 0.0063 −0.0190 0.0000 | 0.82 | 3.373 | 12 |
| 91 | Cl 61 | −0.0200 0.0000 0.0000 | 3.57 | 19.421 | 12 |
| 92 | Cl 61 | 0.0055 −0.0050 −0.0186 | 0.44 | 2.162 | 12 |
| 93 | Cl 61 | 0.0063 −0.0190 0.0000 | 0.63 | 3.132 | 12 |
| 94 | Cl 63 | −0.0200 0.0000 0.0000 | 0.50 | 3.215 | 12 |
| 95 | Cl 63 | 0.0055 −0.0050 −0.0186 | 1.62 | 8.711 | 12 |
| 96 | Cl 63 | 0.0063 −0.0190 0.0000 | 0.97 | 5.330 | 12 |
| 97 | Se 65 | −0.0200 0.0000 0.0000 | 3.51 | 16.197 | 12 |
| 98 | Se 65 | 0.0055 −0.0050 −0.0186 | 2.90 | 13.298 | 12 |
| 99 | Se 65 | 0.0063 −0.0190 0.0000 | 2.77 | 16.107 | 12 |
| 100 | Be 1 | 0.0200 −0.0000 −0.0000 | 1.92 | 9.224 | 12 |
| 101 | Be 1 | −0.0055 0.0050 0.0186 | 1.19 | 6.615 | 12 |
| 102 | Be 1 | −0.0063 0.0190 −0.0000 | 1.68 | 8.361 | 12 |
| 103 | Be 3 | 0.0200 −0.0000 −0.0000 | 1.99 | 9.799 | 12 |
| 104 | Be 3 | −0.0055 0.0050 0.0186 | 1.28 | 6.896 | 12 |
| 105 | Be 3 | −0.0063 0.0190 −0.0000 | 1.78 | 9.382 | 12 |
| 106 | Be 5 | 0.0200 −0.0000 −0.0000 | 1.70 | 7.765 | 12 |
| 107 | Be 5 | −0.0055 0.0050 0.0186 | 1.85 | 9.375 | 12 |
| 108 | Be 5 | −0.0063 0.0190 −0.0000 | 1.81 | 9.207 | 12 |
| 109 | Be 7 | 0.0200 −0.0000 −0.0000 | 1.40 | 7.046 | 12 |
| 110 | Be 7 | −0.0055 0.0050 0.0186 | 1.82 | 9.078 | 12 |
| 111 | Be 7 | −0.0063 0.0190 −0.0000 | 1.53 | 7.655 | 12 |
| 112 | Be 9 | 0.0200 −0.0000 −0.0000 | 1.42 | 7.149 | 12 |
| 113 | Be 9 | −0.0055 0.0050 0.0186 | 1.58 | 8.880 | 12 |
| 114 | Be 9 | −0.0063 0.0190 −0.0000 | 2.75 | 13.277 | 12 |
| 115 | Be 11 | 0.0200 −0.0000 −0.0000 | 1.94 | 8.716 | 12 |
| 116 | Be 11 | −0.0055 0.0050 0.0186 | 1.64 | 8.499 | 12 |
| 117 | Be 11 | −0.0063 0.0190 −0.0000 | 1.54 | 8.755 | 12 |
| 118 | Si 13 | 0.0200 −0.0000 −0.0000 | 5.32 | 26.520 | 12 |
| 119 | Si 13 | −0.0055 0.0050 0.0186 | 5.16 | 25.464 | 12 |
| 120 | Si 13 | −0.0063 0.0190 −0.0000 | 5.12 | 26.201 | 12 |
| 121 | Si 15 | 0.0200 −0.0000 −0.0000 | 5.36 | 27.158 | 12 |
| 122 | Si 15 | −0.0055 0.0050 0.0186 | 4.65 | 23.987 | 12 |
| 123 | Si 15 | −0.0063 0.0190 −0.0000 | 5.35 | 26.766 | 12 |
| 124 | Cl 17 | 0.0200 −0.0000 −0.0000 | 1.66 | 9.179 | 12 |
| 125 | Cl 17 | −0.0055 0.0050 0.0186 | 0.71 | 3.765 | 12 |
| 126 | Cl 17 | −0.0063 0.0190 −0.0000 | 1.62 | 8.281 | 12 |
| 127 | Cl 19 | 0.0200 −0.0000 −0.0000 | 0.97 | 3.473 | 12 |
| 128 | Cl 19 | −0.0055 0.0050 0.0186 | 1.62 | 9.167 | 12 |
| 129 | Cl 19 | −0.0063 0.0190 −0.0000 | 1.66 | 9.829 | 12 |
| 130 | Cl 21 | 0.0200 −0.0000 −0.0000 | 1.20 | 6.396 | 12 |
| 131 | Cl 21 | −0.0055 0.0050 0.0186 | 1.23 | 5.466 | 12 |
| 132 | Cl 21 | −0.0063 0.0190 −0.0000 | 1.07 | 5.984 | 12 |
| 133 | Cl 23 | 0.0200 −0.0000 −0.0000 | 1.59 | 8.700 | 12 |
| 134 | Cl 23 | −0.0055 0.0050 0.0186 | 0.65 | 3.490 | 12 |
| 135 | Cl 23 | −0.0063 0.0190 −0.0000 | 1.05 | 4.587 | 12 |
| 136 | Cl 25 | 0.0200 −0.0000 −0.0000 | 1.00 | 5.766 | 12 |
| 137 | Cl 25 | −0.0055 0.0050 0.0186 | 1.34 | 6.008 | 12 |
| 138 | Cl 25 | −0.0063 0.0190 −0.0000 | 4.11 | 18.362 | 12 |
| 139 | Cl 27 | 0.0200 −0.0000 −0.0000 | 0.68 | 3.611 | 12 |
| 140 | Cl 27 | −0.0055 0.0050 0.0186 | 1.70 | 8.360 | 12 |
| 141 | Cl 27 | −0.0063 0.0190 −0.0000 | 0.47 | 2.374 | 12 |
| 142 | Cl 29 | 0.0200 −0.0000 −0.0000 | 3.81 | 17.830 | 12 |
| 143 | Cl 29 | −0.0055 0.0050 0.0186 | 0.54 | 2.337 | 12 |
| 144 | Cl 29 | −0.0063 0.0190 −0.0000 | 0.66 | 3.333 | 12 |
| 145 | Cl 31 | 0.0200 −0.0000 −0.0000 | 0.75 | 3.841 | 12 |
| 146 | Cl 31 | −0.0055 0.0050 0.0186 | 2.04 | 8.044 | 12 |
| 147 | Cl 31 | −0.0063 0.0190 −0.0000 | 1.76 | 7.988 | 12 |
| 148 | Cl 33 | 0.0200 −0.0000 −0.0000 | 1.52 | 10.061 | 12 |
| 149 | Cl 33 | −0.0055 0.0050 0.0186 | 0.76 | 3.550 | 12 |
| 150 | Cl 33 | −0.0063 0.0190 −0.0000 | 0.78 | 4.394 | 12 |
| 151 | Cl 35 | 0.0200 −0.0000 −0.0000 | 1.05 | 4.379 | 12 |
| 152 | Cl 35 | −0.0055 0.0050 0.0186 | 0.94 | 4.984 | 12 |
| 153 | Cl 35 | −0.0063 0.0190 −0.0000 | 2.44 | 13.241 | 12 |
| 154 | Cl 37 | 0.0200 −0.0000 −0.0000 | 0.96 | 4.427 | 12 |
| 155 | Cl 37 | −0.0055 0.0050 0.0186 | 0.71 | 3.223 | 12 |
| 156 | Cl 37 | −0.0063 0.0190 −0.0000 | 1.70 | 9.101 | 12 |
| 157 | Cl 39 | 0.0200 −0.0000 −0.0000 | 2.12 | 9.973 | 12 |
| 158 | Cl 39 | −0.0055 0.0050 0.0186 | 0.60 | 3.396 | 12 |
| 159 | Cl 39 | −0.0063 0.0190 −0.0000 | 1.01 | 4.343 | 12 |
| 160 | Cl 41 | 0.0200 −0.0000 −0.0000 | 1.75 | 10.320 | 12 |
| 161 | Cl 41 | −0.0055 0.0050 0.0186 | 1.83 | 7.741 | 12 |
| 162 | Cl 41 | −0.0063 0.0190 −0.0000 | 0.93 | 3.646 | 12 |
| 163 | Cl 43 | 0.0200 −0.0000 −0.0000 | 0.70 | 2.197 | 12 |
| 164 | Cl 43 | −0.0055 0.0050 0.0186 | 3.12 | 17.807 | 12 |
| 165 | Cl 43 | −0.0063 0.0190 −0.0000 | 0.33 | 3.134 | 12 |
| 166 | Cl 45 | 0.0200 −0.0000 −0.0000 | 1.19 | 4.475 | 12 |
| 167 | Cl 45 | −0.0055 0.0050 0.0186 | 0.62 | 3.202 | 12 |
| 168 | Cl 45 | −0.0063 0.0190 −0.0000 | 1.51 | 7.123 | 12 |
| 169 | Cl 47 | 0.0200 −0.0000 −0.0000 | 0.41 | 3.538 | 12 |
| 170 | Cl 47 | −0.0055 0.0050 0.0186 | 2.45 | 10.330 | 12 |
| 171 | Cl 47 | −0.0063 0.0190 −0.0000 | 1.45 | 8.123 | 12 |
| 172 | Cl 49 | 0.0200 −0.0000 −0.0000 | 1.43 | 8.740 | 12 |
| 173 | Cl 49 | −0.0055 0.0050 0.0186 | 0.85 | 3.682 | 12 |
| 174 | Cl 49 | −0.0063 0.0190 −0.0000 | 1.02 | 4.878 | 12 |
| 175 | Cl 51 | 0.0200 −0.0000 −0.0000 | 0.77 | 3.317 | 12 |
| 176 | Cl 51 | −0.0055 0.0050 0.0186 | 1.88 | 10.464 | 12 |
| 177 | Cl 51 | −0.0063 0.0190 −0.0000 | 1.56 | 9.219 | 12 |
| 178 | Cl 53 | 0.0200 −0.0000 −0.0000 | 1.07 | 5.853 | 12 |
| 179 | Cl 53 | −0.0055 0.0050 0.0186 | 1.38 | 5.960 | 12 |
| 180 | Cl 53 | −0.0063 0.0190 −0.0000 | 1.27 | 7.023 | 12 |
| 181 | Cl 55 | 0.0200 −0.0000 −0.0000 | 2.13 | 9.894 | 12 |
| 182 | Cl 55 | −0.0055 0.0050 0.0186 | 0.60 | 2.674 | 12 |
| 183 | Cl 55 | −0.0063 0.0190 −0.0000 | 0.93 | 4.090 | 12 |
| 184 | Cl 57 | 0.0200 −0.0000 −0.0000 | 1.01 | 6.017 | 12 |
| 185 | Cl 57 | −0.0055 0.0050 0.0186 | 1.32 | 5.887 | 12 |
| 186 | Cl 57 | −0.0063 0.0190 −0.0000 | 4.10 | 18.430 | 12 |
| 187 | Cl 59 | 0.0200 −0.0000 −0.0000 | 0.51 | 2.284 | 12 |
| 188 | Cl 59 | −0.0055 0.0050 0.0186 | 3.62 | 19.522 | 12 |
| 189 | Cl 59 | −0.0063 0.0190 −0.0000 | 0.52 | 3.309 | 12 |
| 190 | Cl 61 | 0.0200 −0.0000 −0.0000 | 3.88 | 17.857 | 12 |
| 191 | Cl 61 | −0.0055 0.0050 0.0186 | 0.41 | 2.087 | 12 |
| 192 | Cl 61 | −0.0063 0.0190 −0.0000 | 0.60 | 3.029 | 12 |
| 193 | Cl 63 | 0.0200 −0.0000 −0.0000 | 0.78 | 3.235 | 12 |
| 194 | Cl 63 | −0.0055 0.0050 0.0186 | 1.77 | 8.254 | 12 |
| 195 | Cl 63 | −0.0063 0.0190 −0.0000 | 1.15 | 5.271 | 12 |
| 196 | Se 65 | 0.0200 −0.0000 −0.0000 | 2.88 | 15.788 | 12 |
| 197 | Se 65 | −0.0055 0.0050 0.0186 | 2.50 | 13.661 | 12 |
| 198 | Se 65 | −0.0063 0.0190 −0.0000 | 3.65 | 15.972 | 12 |

## The run that the report quotes

```
DAV:   6    -0.484618283120E+03    0.67518E-03   -0.19355E-03   616   0.828E-02    0.120E-01
DAV:   7    -0.484618041230E+03    0.24189E-03   -0.70066E-04   616   0.600E-02    0.708E-02
DAV:   8    -0.484617954555E+03    0.86675E-04   -0.27848E-04   672   0.493E-02    0.462E-02
DAV:   9    -0.484617941048E+03    0.13507E-04   -0.25274E-04   736   0.345E-02    0.231E-02
DAV:  10    -0.484617929695E+03    0.11353E-04   -0.30248E-05   632   0.124E-02    0.124E-02
DAV:  11    -0.484617925382E+03    0.43134E-05   -0.50134E-06   464   0.918E-03    0.885E-03
DAV:  12    -0.484617925143E+03    0.23900E-06   -0.81447E-06   528   0.656E-03
   1 F= -.48461793E+03 E0= -.48461793E+03  d E =-.510541E-18
```

```
  FREE ENERGIE OF THE ION-ELECTRON SYSTEM (eV)
  ---------------------------------------------------
  free  energy   TOTEN  =      -484.61792514 eV

  energy  without entropy=     -484.61792514  energy(sigma->0) =     -484.61792514
 POSITION                                       TOTAL-FORCE (eV/Angst)
 -----------------------------------------------------------------------------------
     -1.18245     -3.30751    -10.69727        -0.001781      0.001894      0.007378
     -7.20014     -3.29961    -10.69639        -0.001603     -0.002580      0.003991
      1.97676     -7.76891     -4.90995        -0.002560      0.005984      0.004799
     -4.04093     -7.76100     -4.90906        -0.002000     -0.000937      0.005326
      0.87634     -6.31328     -6.83140        -0.006031     -0.000096      0.001243
     -5.14134     -6.30537     -6.83052        -0.009146      0.000222     -0.006526
     -0.29088    -13.17202    -11.12488        -0.003260      0.002667     -0.002449
      5.72681    -13.17993    -11.12576         0.003510      0.001787     -0.001884
      3.15626     -9.35219     -3.11919         0.002662     -0.003024      0.010552
     -2.86143     -9.34428     -3.11831        -0.002768     -0.000926      0.011447
     -0.17034     -4.87352     -8.75710        -0.010683      0.007059      0.002217
     -6.18803     -4.86561     -8.75622        -0.013202      0.006405     -0.004207
     -2.43656     -9.01206    -10.80959        -0.003802     -0.001325      0.001024
      3.58113     -9.01997    -10.81047         0.000470      0.002626     -0.004164
     -7.94903     -3.19264     -3.29398        -0.542093     -0.000177      0.001498
     -1.95135     -3.20052     -3.29487         0.020160     -0.002140      0.011267
     -6.39763     -0.41723     -0.08334         0.009026      0.001263      0.003587
     -0.37994     -0.42513     -0.08422         0.006851      0.004003      0.004042
      1.81088     -8.10314     -6.95120        -0.013653      0.009493      0.002738
     -4.20680     -8.09524     -6.95031        -0.013670      0.011292      0.004930
     -3.42871    -10.40222     -9.68143         0.004420      0.008692     -0.008974
      2.58898    -10.41012     -9.68231         0.003210      0.007393     -0.007741
      0.42859    -10.40434     -0.40500         0.005520     -0.005288      0.006588
     -5.58910    -10.39643     -0.40411         0.008589     -0.003243      0.007554
     -3.33761     -7.22931    -10.52904         0.007520     -0.015758     -0.000552
      2.68008     -7.23722    -10.52992         0.006660     -0.016877      0.000256
     -0.04372    -12.53562     -9.24381         0.002961      0.000846     -0.000136
      5.97397    -12.54352     -9.24470         0.002012      0.001152     -0.000183
     -0.51714     -8.90483    -10.21023        -0.009750     -0.002555     -0.005851
     -6.53483     -8.89693    -10.20934        -0.011273     -0.003095     -0.005104
     -1.12823     -3.05891     -8.61684         0.000806     -0.008404     -0.021701
     -7.14592     -3.05100     -8.61595         0.001010     -0.006139     -0.019272
     -1.01181     -6.31700     -7.60733         0.022465      0.013241     -0.000638
     -7.02950     -6.30910     -7.60644         0.024710      0.012400      0.001377
     -1.94859    -10.97511     -3.45551        -0.004528      0.001949     -0.001656
      4.06910    -10.98302     -3.45639        -0.009113      0.005867     -0.000764
      1.10097     -1.82956     -6.04930        -0.003646      0.005887     -0.004979
     -4.91672     -1.82166     -6.04842         0.001481      0.001011     -0.004904
      1.70237     -4.85377     -7.99962        -0.005654     -0.008922      0.004474
     -4.31532     -4.84587     -7.99874        -0.004014     -0.009407      0.006607
      2.12307    -11.67931     -6.29297         0.012968     -0.005704     -0.008259
     -3.89462    -11.67141     -6.29208         0.016247     -0.006965     -0.009274
     -8.07385     -3.74920     -5.24567         0.020344      0.015531      0.027998
     -2.05617     -3.75710     -5.24655        -0.015258      0.011573      0.013557
     -1.03966    -10.17453     -6.88688        -0.014018     -0.008971     -0.001119
     -7.05735    -10.16662     -6.88599        -0.014751     -0.008689     -0.001103
      0.98405     -5.96978     -4.85354         0.015306      0.014725     -0.021336
     -5.03364     -5.96188     -4.85266         0.014241      0.017595     -0.017478
      1.17655     -9.23908     -3.82149         0.014054      0.001939     -0.002092
     -4.84114     -9.23117     -3.82060         0.016661      0.003822     -0.002900
     -0.30936     -5.15988    -10.74785        -0.005029      0.011187      0.003221
     -6.32705     -5.15197    -10.74696        -0.005172      0.013037      0.007527
     -8.88501     -4.60182     -2.17204         0.094285      0.097169     -0.081530
     -2.86732     -4.60972     -2.17292         0.000039      0.005830     -0.009097
     -2.15988     -7.69113     -4.23135        -0.005906     -0.007596     -0.003259
     -8.17757     -7.68322     -4.23046        -0.006284     -0.008415     -0.003854
     -8.90726     -1.42173     -3.06199         0.102088     -0.133442     -0.016481
     -2.88957     -1.42963     -3.06288         0.004874     -0.013387     -0.000287
      0.15998     -6.57628     -1.47779        -0.002704      0.007126      0.010694
     -5.85771     -6.56838     -1.47690        -0.001865      0.007113      0.008745
     -0.01431     -3.05096     -2.75821        -0.018998     -0.004649     -0.004489
     -6.03200     -3.04306     -2.75732         0.308513      0.020661      0.080356
     -8.88157     -8.72335     -1.13255        -0.007780     -0.007680     -0.004636
     -2.86388     -8.73125     -1.13344        -0.006411     -0.007685     -0.005643
     -2.05571    -11.99156     -7.40070         0.007402     -0.015361      0.017894
      3.96198    -11.99946     -7.40158         0.017341     -0.021006      0.021637
 -----------------------------------------------------------------------------------
    total drift:                               -0.000047      0.001684      0.000721
```

## Frequencies at the wave vectors that the supercell holds, in THz

(0.500, 0.500, 0.500): 1.01 1.22 1.35 1.37 1.54 1.65 1.67 1.73 1.75 1.77 1.81 1.84 1.86 1.95 1.98 2.03 2.07 2.15 2.18 2.26 2.36 2.39 2.45 2.47 2.61 2.68 2.80 2.84 3.01 3.14 3.46 3.74 3.86 3.93 4.12 4.18 4.27 4.42 4.47 4.63 4.66 4.70 4.77 4.85 4.95 4.96 5.04 5.29 5.47 5.77 5.85 5.98 6.11 6.17 6.39 6.51 6.53 6.57 6.62 6.66 6.70 6.77 6.83 7.89 8.46 8.94 9.14 9.46 9.72 9.97 10.83 11.13 11.35 11.58 11.95 12.09 12.48 12.50 12.57 12.91 13.89 15.49 15.93 16.53 16.95 17.11 17.44 17.54 17.76 18.01 18.08 18.34 18.60 18.65 18.79 18.93 19.33 20.38 21.48

Further known sources of error: the form of the fit or interpolation; the phonons' missing dipole–dipole term.
